# A search for the whole electrode reaction for F2-1: SrMnAg2I8

Its self-consistent runs, the preliminary ones and those for corrections included. Energies and band edges depend on the cutoff and k-points, and different programs and functionals share no zero
| Program | Functional | Cutoff (eV) | Cell | Å³/atom | k-points | Energy (eV) | Pressure (GPa) | Largest force (eV/Å) |
| --- | --- | --- | --- | --- | --- | --- | --- | --- |
| VASP | r2scan+rvv10 (spin) | 500 | Ag4I4 | 34.133 | 8 | −174.39023 |  | 0.0677 |
| VASP | r2scan+rvv10 | 600 | Ag4I4 | 32.154 | 4 | −174.52111 | 0.019 | 0.0137 |
| VASP | r2scan+rvv10 | 600 | Ag4I4 | 32.154 | 16 | −174.55672 | −0.106 | 0.0187 |
| VASP | r2scan+rvv10 (spin) | 500 | Mn1I2 | 36.923 | 12 | −67.12734 |  | 0.0437 |
| VASP | r2scan+rvv10 (spin) | 600 | Mn1I2 | 33.829 | 7 | −67.17642 | −0.027 | 0.0048 |
| VASP | r2scan+rvv10 (spin) | 600 | Mn1I2 | 33.783 | 7 | −67.17637 | −0.005 | 0.0010 |
| VASP | r2scan+rvv10 (spin) | 500 | Mn2I4 | 33.783 | 13 | −134.33515 |  | 0.0160 |
| VASP | r2scan+rvv10 (spin) | 500 | Mn1I2 | 33.783 | 14 | −67.16608 |  | 0.0039 |
| VASP | r2scan+rvv10 (spin) | 500 | Mn1I2 | 33.783 | 12 | −67.16227 |  | 0.0032 |
| VASP | r2scan+rvv10 (spin) | 500 | Mn2I4 | 33.783 | 7 | −134.33690 |  | 0.0056 |
| VASP | r2scan+rvv10 (spin) | 500 | Mn2I4 | 33.783 | 16 | −134.33542 |  | 0.0162 |
| VASP | r2scan+rvv10 (spin) | 600 | Mn1I2 | 33.783 | 31 | −67.17980 | −0.011 | 0.0030 |
| VASP | r2scan+rvv10 (spin) | 500 | Sr4I8 | 43.413 | 6 | −296.23889 |  | 0.0494 |
| VASP | r2scan+rvv10 | 600 | Sr4I8 | 42.576 | 5 | −296.23438 | −0.005 | 0.0043 |
| VASP | r2scan+rvv10 | 600 | Sr4I8 | 42.576 | 15 | −296.26948 | −0.051 | 0.0083 |
| VASP | r2scan+rvv10 (spin) | 500 | I8Sr2 | 44.530 | 7 | −245.36999 |  | 0.0722 |
| VASP | r2scan+rvv10 | 600 | I8Sr2 | 42.942 | 7 | −245.41367 | −0.003 | 0.0056 |
| VASP | r2scan+rvv10 | 600 | I8Sr2 | 42.942 | 31 | −245.41454 | −0.010 | 0.0055 |
| VASP | r2scan+rvv10 (spin) | 500 | Ag2I4Mn1 | 38.542 | 5 | −154.11462 |  | 0.0352 |
| VASP | r2scan+rvv10 (spin) | 600 | Ag2I4Mn1 | 36.320 | 5 | −154.21439 | 0.007 | 0.0120 |
| VASP | r2scan+rvv10 (spin) | 500 | Ag4I8Mn2 | 36.320 | 5 | −308.32549 |  | 0.0127 |
| VASP | r2scan+rvv10 (spin) | 500 | Ag2I4Mn1 | 36.320 | 5 | −154.16179 |  | 0.0114 |
| VASP | r2scan+rvv10 (spin) | 500 | Ag4I8Mn2 | 36.320 | 4 | −308.32857 |  | 0.0120 |
| VASP | r2scan+rvv10 (spin) | 600 | Ag2I4Mn1 | 36.320 | 12 | −154.25640 | −0.088 | 0.0149 |
| VASP | r2scan+rvv10 (spin) | 500 | Li16Ag10 | 16.644 | 4 | −255.78472 |  | 0.0268 |
| VASP | r2scan+rvv10 | 600 | Li16Ag10 | 16.288 | 4 | −256.07213 | 0.004 | 0.0158 |
| VASP | r2scan+rvv10 (spin) | 500 | Li16Ag10 | 16.288 | 8 | −255.66949 |  | 0.0608 |
| VASP | r2scan+rvv10 | 500 | Li16Ag10 | 16.288 | 8 | −255.66948 |  | 0.0631 |
| VASP | r2scan+rvv10 | 600 | Li16Ag10 | 16.288 | 10 | −255.95654 | 0.004 | 0.0564 |
| VASP | r2scan+rvv10 (spin) | 500 | Li1I1 | 26.575 | 10 | −31.13830 |  | 0.0000 |
| VASP | r2scan+rvv10 | 600 | Li1I1 | 26.802 | 8 | −31.13117 | −0.007 | 0.0000 |
| VASP | r2scan+rvv10 | 600 | Li1I1 | 26.802 | 20 | −31.14551 | −0.154 | 0.0000 |
| VASP | r2scan+rvv10 (spin) | 500 | Sr6Li3I14 | 37.116 | 3 | −509.68857 |  | 0.1071 |
| VASP | r2scan+rvv10 (spin) | 600 | Sr6Li3I14 | 36.971 | 3 | −509.75393 | −0.017 | 0.0226 |
| VASP | r2scan+rvv10 | 500 | Sr6Li3I14 | 36.971 | 8 | −509.65719 |  | 0.0263 |
| VASP | r2scan+rvv10 (spin) | 500 | Sr6Li3I14 | 36.971 | 8 | −509.66773 |  | 0.0230 |
| VASP | r2scan+rvv10 (spin) | 600 | Sr6Li3I14 | 36.971 | 16 | −509.70531 | −0.094 | 0.0222 |
| VASP | r2scan+rvv10 (spin) | 500 | Mn1 | 11.036 | 22 | −15.58073 |  | 0.0000 |
| VASP | r2scan+rvv10 (spin) | 600 | Mn1 | 11.104 | 72 | −15.58174 | −0.119 | 0.0000 |
| VASP | r2scan+rvv10 | 500 | Mn1 | 11.104 | 120 | −15.51126 |  | 0.0000 |
| VASP | r2scan+rvv10 (spin) | 500 | Mn1 | 11.104 | 120 | −15.57607 |  | 0.0000 |
| VASP | r2scan+rvv10 (spin) | 500 | Mn2 | 11.104 | 169 | −31.43055 |  | 0.0000 |
| VASP | r2scan+rvv10 (spin) | 500 | Mn1 | 11.104 | 119 | −15.57558 |  | 0.0000 |
| VASP | r2scan+rvv10 (spin) | 500 | Mn2 | 11.104 | 175 | −31.82110 |  | 0.0000 |
| VASP | r2scan+rvv10 (spin) | 500 | Mn4 | 11.104 | 111 | −62.94173 |  | 0.7838 |
| VASP | r2scan+rvv10 (spin) | 500 | Mn1 | 11.104 | 145 | −15.57616 |  | 0.0000 |
| VASP | r2scan+rvv10 (spin) | 500 | Mn4 | 11.104 | 89 | −63.39986 |  | 0.0000 |
| VASP | r2scan+rvv10 (spin) | 500 | Mn4 | 11.104 | 282 | −63.21919 |  | 0.6366 |
| VASP | r2scan+rvv10 (spin) | 500 | Mn1 | 12.671 | 120 | −15.63864 |  | 0.0000 |
| VASP | r2scan+rvv10 (spin) | 500 | Mn2 | 12.671 | 169 | −31.68986 |  | 0.0000 |
| VASP | r2scan+rvv10 (spin) | 500 | Mn1 | 12.671 | 119 | −15.63880 |  | 0.0000 |
| VASP | r2scan+rvv10 (spin) | 600 | Mn2 | 14.688 | 90 | −32.12107 | 0.279 | 0.0000 |
| VASP | r2scan+rvv10 (spin) | 600 | Mn2 | 14.745 | 70 | −32.12750 | 0.053 | 0.0000 |
| VASP | r2scan+rvv10 (spin) | 600 | Mn4 | 13.747 | 24 | −63.86331 | 0.023 | 0.0029 |
| VASP | r2scan+rvv10 (spin) | 600 | Mn4 | 13.602 | 20 | −63.84286 | −0.078 | 0.0075 |
| VASP | r2scan+rvv10 (spin) | 600 | Mn2 | 14.527 | 98 | −31.90365 | 0.008 | 0.0000 |
| VASP | r2scan+rvv10 (spin) | 600 | Mn2 | 14.593 | 80 | −31.90074 | −0.148 | 0.0000 |
| VASP | r2scan+rvv10 (spin) | 600 | Mn2 | 14.745 | 322 | −32.12316 | 0.148 | 0.0000 |
| VASP | r2scan+rvv10 (spin) | 500 | Mn1 | 11.036 | 120 | −15.57508 |  | 0.0000 |
| VASP | r2scan+rvv10 (spin) | 500 | Mn2 | 11.036 | 175 | −31.80678 |  | 0.0000 |
| VASP | r2scan+rvv10 (spin) | 500 | Mn1 | 11.036 | 119 | −15.57331 |  | 0.0000 |
| VASP | r2scan+rvv10 (spin) | 600 | Mn2 | 14.748 | 90 | −32.12090 | −0.001 | 0.0000 |
| VASP | r2scan+rvv10 (spin) | 600 | Mn2 | 14.764 | 70 | −32.12739 | 0.085 | 0.0000 |
| VASP | r2scan+rvv10 (spin) | 500 | Mn1 | 15.770 | 104 | −15.77900 |  | 0.0000 |
| VASP | r2scan+rvv10 (spin) | 500 | Mn2 | 15.770 | 144 | −31.95733 |  | 0.0000 |
| VASP | r2scan+rvv10 (spin) | 500 | Mn2 | 15.770 | 144 | −31.76380 |  | 0.0000 |
| VASP | r2scan+rvv10 (spin) | 500 | Ag2Li2 | 15.945 | 12 | −46.17970 |  | 0.0000 |
| VASP | r2scan+rvv10 | 600 | Ag2Li2 | 15.832 | 21 | −46.16756 | −0.049 | 0.0000 |
| VASP | r2scan+rvv10 (spin) | 500 | Ag2Li2 | 15.832 | 48 | −46.18373 |  | 0.0000 |
| VASP | r2scan+rvv10 | 500 | Ag2Li2 | 15.832 | 48 | −46.18373 |  | 0.0000 |
| VASP | r2scan+rvv10 | 600 | Ag2Li2 | 15.832 | 180 | −46.22220 | −0.619 | 0.0000 |
